# A search for the easiest sulfiding for S2: ErAs3O9

Its self-consistent runs, the preliminary ones and those for corrections included. Energies and band edges depend on the cutoff and k-points, and different programs and functionals share no zero
| Program | Functional | Cutoff (eV) | Cell | Å³/atom | k-points | Energy (eV) | Pressure (GPa) | Largest force (eV/Å) |
| --- | --- | --- | --- | --- | --- | --- | --- | --- |
| VASP | r2scan+rvv10 (spin) | 500 | As8O20 | 12.287 | 9 | −264.60249 |  | 0.0824 |
| VASP | r2scan+rvv10 | 600 | As8O20 | 12.138 | 6 | −264.63258 | −0.054 | 0.0322 |
| VASP | r2scan+rvv10 | 600 | As8O20 | 12.138 | 18 | −264.64078 | −0.045 | 0.0331 |
| VASP | r2scan+rvv10 (spin, 4f in the core) | 500 | Er2As2O8 | 12.832 | 9 | −174.24599 |  | 0.4614 |
| VASP | r2scan+rvv10 (4f in the core) | 600 | Er2As2O8 | 12.645 | 6 | −174.27103 | 0.006 | 0.0028 |
| VASP | r2scan+rvv10 (4f in the core) | 600 | Er2As2O8 | 12.645 | 18 | −174.27216 | 0.001 | 0.0043 |
| VASP | r2scan+rvv10 | 600 | S1H2 | 650.000 | 1 | −14.82476 | −0.001 | 0.0002 |
| VASP | r2scan+rvv10 | 600 | O1H2 | 650.000 | 1 | −15.06425 | −0.002 | 0.0013 |
| VASP | r2scan+rvv10 | 600 | O1H2 | 650.000 | 1 | −15.06426 | −0.002 | 0.0012 |
| VASP | r2scan+rvv10 (spin) | 500 | As8O12 | 16.687 | 10 | −209.26788 |  | 0.1628 |
| VASP | r2scan+rvv10 | 600 | As8O12 | 15.282 | 7 | −209.41395 | −0.103 | 0.0160 |
| VASP | r2scan+rvv10 | 600 | As8O12 | 15.282 | 29 | −209.41318 | −0.087 | 0.0164 |
| VASP | r2scan+rvv10 (spin) | 500 | As8S12 | 26.136 | 6 | −211.59568 |  | 0.0709 |
| VASP | r2scan+rvv10 | 600 | As8S12 | 23.624 | 4 | −211.76056 | 0.011 | 0.0250 |
| VASP | r2scan+rvv10 | 600 | As8S12 | 23.518 | 5 | −211.80862 | −0.001 | 0.0068 |
| VASP | r2scan+rvv10 | 600 | As8S12 | 23.518 | 20 | −211.80920 | 0.050 | 0.0372 |
| VASP | r2scan+rvv10 (spin, 4f in the core) | 500 | Er8S12O48 | 15.777 | 4 | −799.97907 |  | 0.3452 |
| VASP | r2scan+rvv10 (4f in the core) | 600 | Er8S12O48 | 15.380 | 3 | −800.29935 | 0.017 | 0.0082 |
| VASP | r2scan+rvv10 (4f in the core) | 600 | Er8S12O48 | 15.380 | 10 | −800.30073 | −0.012 | 0.0079 |
| VASP | r2scan+rvv10 (spin, 4f in the core) | 500 | Er2As2O8 | 11.461 | 8 | −174.32654 |  | 0.4722 |
| VASP | r2scan+rvv10 (4f in the core) | 600 | Er2As2O8 | 11.257 | 8 | −174.37493 | −0.053 | 0.0368 |
| VASP | r2scan+rvv10 (4f in the core) | 600 | Er2As2O8 | 11.257 | 26 | −174.37508 | −0.064 | 0.0360 |
| VASP | r2scan+rvv10 (spin, 4f in the core) | 500 | Er4S6O24 | 12.778 | 6 | −400.19494 |  | 0.4479 |
| VASP | r2scan+rvv10 (4f in the core) | 600 | Er4S6O24 | 12.648 | 4 | −400.45462 | 0.010 | 0.0143 |
| VASP | r2scan+rvv10 (4f in the core) | 600 | Er4S6O24 | 12.648 | 21 | −400.45529 | −0.119 | 0.0132 |
